# Thermal expansion and heat capacity: Ho2Re3H18, polymorph S4

The nominal charges in Ho2Re3H18 are Ho +3, Re +4 and H -1.

Thermal expansion and heat capacity of polymorph S4, from harmonic phonons in the learned potential
| At 300 K | Value | Error bar | The bar covers |
| --- | --- | --- | --- |
| Volume expansion, first order (10⁻⁶/K) | 31.9 | ±6.3 | the two theories |
| Volume expansion, quasi-harmonic over volume (10⁻⁶/K) | 25.7 | ±6.4 | the two theories; the fit's range |
| Grüneisen parameter, αBV/Cv | 1.20 | ±0.24 | the two theories |
| Cp (J/(K mol of atoms)) | 10.32 | ±0.04 | the expansion's bar |
| Vibrational entropy (J/(K mol of atoms)) | 11.90 | not calculated | nothing |
| Static bulk modulus (GPa) | 85.2 | not calculated | nothing |
| Bulk modulus, quasi-harmonic over volume (GPa) | 77.8 | ±3.6 | the fit's range |
| Cp (J/(g K)) | 0.262 | ±0.001 | the expansion's bar |
| Debye temperature of the hot limit, from the mean square frequency (K) | 2156 | not calculated | nothing |

Linear expansion of S4 at 300 K, to first order (10⁻⁶/K)
| Run | Along a | Along b | Along c | Least principal value | Middle | Greatest |
| --- | --- | --- | --- | --- | --- | --- |
| Main | 9.2 | 18.2 | 2.9 | −19.8 | 18.3 | 33.5 |

Against temperature
| T (K) | Volume expansion, first order (10⁻⁶/K) | Volume expansion, quasi-harmonic over volume (10⁻⁶/K) | Cp, first order (J/(g K)) | Bulk modulus, quasi-harmonic over volume (GPa) |
| --- | --- | --- | --- | --- |
| 100 | 20.4 | 15.7 | 0.122 | 77.2 |
| 200 | 26.6 | 21.0 | 0.190 | 77.5 |
| 300 | 31.9 | 25.7 | 0.262 | 77.8 |
| 400 | 36.1 | 29.2 | 0.327 | 78.0 |
| 600 | 41.6 | 33.3 | 0.430 | 78.6 |
| 900 | 45.9 | 35.1 | 0.528 | 79.5 |

Sources of the error bar on the first-order volume expansion of S4, added in quadrature
| Source | Arithmetic | Change (10⁻⁶/K) |
| --- | --- | --- |
| the two theories | 25.65 − 31.93 | −6.28 |

Limits and warnings
No bar covers anharmonicity beyond the quasi-harmonic level or the functional's error.
A repeat of S4 in a supercell of 368 atoms had atoms that moved by 0.25 Å under one sign of the xz strain and 0.03 Å under the other, and so fell into another minimum, so it gives no value, and the results are sensitive to those settings.
In S4 48% of the rms force at 600 K isn't harmonic, so its values at that temperature and above are rough.
For Ho in S4 50% of the rms force isn't harmonic at 100 K, so that element's motion is rough from there.
No separate long-range electric term is added to the phonons, so the splitting of longitudinal from transverse optical modes is missing at Γ and rough near it.
Values above room temperature assume that the phase survives.

Wall time and hardware
The relaxation and the phonons at rest, under strain and at each volume, with their tests, in the learned potential, for S4 (46 atoms in the cell): 46 s on one H100 and 20 CPU cores, both shared with up to five other calculations.


The quasi-harmonic bulk modulus rises on warming here, which is suspect. The scan over volume keeps the shape of least static
  energy at each volume, and not that of least free energy. In another structure, where that was tested by freeing all six
  strains, it had left the expansion above 300 K too low. So the quasi-harmonic values are rough, most of all when hot.